# Thermal expansion and heat capacity: LiPa2Cr6CuO24, polymorph S134

The nominal charges in LiPa2Cr6CuO24 are Li +1, Pa +5, Cr +6, Cu +1 and O -2.

The potential here is PET-OMat (pet-omat-s v1.0.0), an open one that learned PBE and covers these elements. It has no spin–orbit coupling, and no bar covers that. Pa is given a mass of 231.04, and the heat and damage of radioactive decay are left out.

## Polymorph S134

The structure (P1, 34 atoms) was taken from DFT and relaxed again in PET-OMat, since phonons need a structure at rest in the forces that are used. Its volume went from 13.185 to 16.281 Å³ per atom, a change of 23.5%, and the furthest that an atom moved within the cell was 0.986 Å. The conventional cell is then a = 6.472, b = 9.388 and c = 10.371 Å, with α = 115.4°, β = 85.2° and γ = 103.5°.

The force constants come from moving each of the 34 atoms of the primitive cell by ±0.02 Å along three axes, in a supercell of 306 atoms whose shortest repeat is 18.7 Å. On a mesh of 10×8×6 wave vectors, which avoids Γ, the frequencies reach 31.14 THz and average 11.07 THz. As interpolated, the lowest is imaginary, at 0.38i THz, and the 0.08% of the modes that are imaginary or under 0.1 THz are left out of every sum.

The softest interpolated modes were calculated again in supercells that hold their wave vectors, which are given in the conventional cell's reciprocal axes.

| q | Atoms in the supercell | Lowest mode as interpolated (THz) | Calculated directly (THz) |
| --- | --- | --- | --- |
| (1/5, −1/5, 0) | 170 | 0.41i | 0.50 |

The harmonic modes give the following.

| T (K) | Heat capacity at a fixed cell (J/(K mol of atoms)) | Vibrational entropy (J/(K mol of atoms)) |
| --- | --- | --- |
| 50 | 4.52 | 2.86 |
| 100 | 9.53 | 7.61 |
| 150 | 13.11 | 12.20 |
| 200 | 15.58 | 16.33 |
| 250 | 17.39 | 20.01 |
| 300 | 18.78 | 23.30 |
| 350 | 19.86 | 26.28 |
| 400 | 20.71 | 28.99 |
| 450 | 21.38 | 31.47 |
| 500 | 21.92 | 33.76 |
| 600 | 22.69 | 37.83 |
| 700 | 23.22 | 41.37 |
| 800 | 23.58 | 44.49 |
| 900 | 23.84 | 47.28 |
| 1000 | 24.03 | 49.81 |

As a test, six supercells were drawn from the harmonic phonons' own distribution of displacements, with zero-point motion. This is the rms force that the harmonic constants miss in them, as a share of the whole, at the first of 100, 300 and 600 K where it passes 40%. A large share need not shift an element's mean frequency much.

| T (K) | All atoms of S134 | Li | O | Cr | Cu | Pa |
| --- | --- | --- | --- | --- | --- | --- |
| 300 | 59% | 81% | 63% | 30% | 97% | 35% |

Polymorph S134's thermal expansion couldn't be calculated. To first order, warming to 300 K would strain it by 1.1% in the mean and 3.7% along one direction, and that theory is used only up to 1.7% and 3%. On the 10×8×6 mesh that gives the expansion, which can miss softer modes between its points, its lowest interpolated branch reaches 0.38i THz, and so soft a branch can make the strains from warming far too large. For these phonons DFT's structure of S134 was relaxed afresh in PET-OMat, which changed it by 23.5% in volume and up to 0.99 Å in an atom's place. The phonons are those of the result, which can differ from the search's structure too. With the force constants interpolated between the supercell's own wave vectors, S134 has imaginary modes down to 0.41i THz, which are left out of any sum that meets them. At q = (1/5, −1/5, 0) in the conventional cell's reciprocal axes, interpolation gives 0.41i THz, and a supercell that holds that wave vector gives 0.50 THz. So that mode is an artefact of the interpolation. False softness tends to overstate the atoms' thermal motion, and makes other values that hang on the lowest modes less sure. In S134 59% of the rms force at 300 K isn't harmonic, so its values at that temperature and above are rough. No separate long-range electric term is added to the phonons, so the splitting of longitudinal from transverse optical modes is missing at Γ and rough near it. Values above room temperature assume that the phase survives.


